# Thermal expansion and heat capacity: Sm4Au3Br11, polymorph S8

The nominal charges in Sm4Au3Br11 are Sm +2, Au +1 and Br -1.

Thermal expansion and heat capacity of polymorph S8, from harmonic phonons in the learned potential
| At 300 K | Value | Error bar | The bar covers |
| --- | --- | --- | --- |
| Volume expansion, first order (10⁻⁶/K) | 62.0 | ±13.0 | supercell, mesh and strain; the two theories |
| Volume expansion, quasi-harmonic over volume (10⁻⁶/K) | 50.9 | ±11.9 | the two theories; the fit's range |
| Grüneisen parameter, αBV/Cv | 0.97 | ±0.20 | supercell, mesh and strain; the two theories |
| Cp (J/(K mol of atoms)) | 24.93 | ±0.26 | supercell, mesh and strain; the expansion's bar |
| Vibrational entropy (J/(K mol of atoms)) | 45.79 | ±0.01 | supercell, mesh and strain |
| Static bulk modulus (GPa) | 22.3 | ±0.1 | supercell, mesh and strain |
| Bulk modulus, quasi-harmonic over volume (GPa) | 23.5 | ±1.4 | the fit's range |
| Cp (J/(g K)) | 0.217 | ±0.002 | supercell, mesh and strain; the expansion's bar |
| Debye temperature of the hot limit, from the mean square frequency (K) | 211 | not calculated | nothing |

Linear expansion of S8 at 300 K, to first order (10⁻⁶/K)
| Run | Along a | Along b | Along c | Least principal value | Middle | Greatest |
| --- | --- | --- | --- | --- | --- | --- |
| Main | 12.4 | 13.4 | 29.4 | 5.8 | 23.2 | 33.0 |
| Repeated with other settings | 15.8 | 11.5 | 29.2 | 0.2 | 27.6 | 40.9 |

Against temperature
| T (K) | Volume expansion, first order (10⁻⁶/K) | Volume expansion, quasi-harmonic over volume (10⁻⁶/K) | Cp, first order (J/(g K)) | Bulk modulus, quasi-harmonic over volume (GPa) |
| --- | --- | --- | --- | --- |
| 100 | 54.7 | 59.4 | 0.178 | 21.9 |
| 200 | 60.8 | 57.4 | 0.209 | 22.6 |
| 300 | 62.0 | 50.9 | 0.217 | 23.5 |
| 400 | 62.5 | 44.4 | 0.221 | 24.7 |
| 600 | 62.9 | 33.4 | 0.226 | 27.6 |

Sources of the error bar on the first-order volume expansion of S8, added in quadrature
| Source | Arithmetic | Change (10⁻⁶/K) |
| --- | --- | --- |
| supercell, mesh and strain | 68.73 − 62.05 | 6.68 |
| the two theories | 50.94 − 62.05 | −11.11 |

Limits and warnings
No bar covers anharmonicity beyond the quasi-harmonic level or the functional's error.
For these phonons DFT's structure of S8 was relaxed afresh in the learned potential, which changed it by −4.4% in volume and up to 0.37 Å in an atom's place. The phonons are those of the result, which can differ from the search's structure too.
The potential has no spins, so magnetic order, its heat capacity and its coupling to the lattice are left out.
For Au in S8 48% of the rms force isn't harmonic at 600 K, so that element's motion is rough from there.
No separate long-range electric term is added to the phonons, so the splitting of longitudinal from transverse optical modes is missing at Γ and rough near it.
Values above room temperature assume that the phase survives. The electrons' heat capacity is left out.

Wall time and hardware
The relaxation and the phonons at rest, under strain and at each volume, with their tests, in the learned potential, for S8 (36 atoms in the cell): 135 s on one H100 and 20 CPU cores, both shared with up to five other calculations.


The quasi-harmonic bulk modulus rises on warming here, which is suspect. The scan over volume keeps the shape of least static
  energy at each volume, and not that of least free energy. In another structure, where that was tested by freeing all six
  strains, it had left the expansion above 300 K too low. So the quasi-harmonic values are rough, most of all when hot.